# Excerpts of the magnetic runs: Mn5Co3F26 (part 2 of 2)

These runs are our DFT code's, and start from VASP's structure. Unless another functional is named they are based on r²SCAN, with a Hubbard U where the polymorph has one.

The nominal charges in Mn5Co3F26 are Mn +4, Co +2 and F -1.

Peaks in that Monte Carlo, polymorph F3
spins  peak of m's variance (K)  maximum of smoothed C (K)  its height (k_B a spin)
576    101.65                    129                        1.41
1024   130.13                    104                        1.31
4608   129.7                     120                        1.46
peak of m's variance for 8 sets of couplings drawn from the fit's errors, each cooled through half as many temperatures, 576 spins (K): 89.89, 64.32, 90.7, 131.78, 125.81, 116.21, 84.17, 92.0
their standard deviation (K): 23.03
m at the lowest temperature (2 K), from the smallest cell to the largest: 0.993, 0.994, 0.993
the largest cell's strongest wavevector at the 47 temperatures below the peak: 0 0 0.5 at 45; 0 0 0.25 at 2
its highest m there: 0.993

Our DFT code, high-frequency dielectric tensor by linear response in HSE06, polymorph F3, and the hybrid's share of exact exchange
  2.718    0.000   -0.008
  0.000    2.803    0.016
 -0.008    0.016    2.634
3 / trace = 3 / 8.155 = 0.368
Our DFT code warned that the k-mesh looks too coarse for this response.

On the structure relaxed in r2SCAN+EpsX+D4, polymorph F3 (34 atoms, P1, 12.577 Å³ an atom). The gaps are between the points of a coarse k-mesh, and so are upper limits
method and order                E (eV)        gap (eV)  net moment (μB)  moments (μB)
r2SCAN+EpsX+D4, lowest order    -55947.6544   5.808     22.0             F |m| 0.01 to 0.30 Mn +3.30,+2.46,+3.30,+2.47,+3.16 Co +3.11,-3.31,+3.31
r2SCAN+EpsX+D4, parallel spins  -55947.51055  5.107     30.0             F |m| 0.02 to 0.30 Mn +3.30,+2.46,+3.30,+2.47,+3.16 Co +3.11,+3.33,+3.33
HSE06+D4, lowest order          -55885.50587  2.243     22.0             F |m| 0.03 to 0.34 Mn +3.24,+2.39,+3.24,+2.39,+3.08 Co +2.98,-3.16,+3.17
before this relaxation a finer mesh gave this order a much smaller gap or none, so these gaps may come from the mesh

The lowest order's own cell after that relaxation, and its moments over 0.3 μB, polymorph F3
a =   5.0261  -0.0012  -0.0268  (Å; length 5.026)
b =   0.0049   5.2394   0.0453  (Å; length 5.240)
c =   0.0165   2.7071  16.2619  (Å; length 16.486)
element  fractional position   moment (μB)
F        0.9237 0.2498 0.4327  +0.30
Mn       0.3385 0.6570 0.7577  +3.30
Mn       0.3284 0.7125 0.5373  +2.46
Mn       0.8393 0.1578 0.7564  +3.30
Mn       0.3376 0.4715 0.2031  +2.47
Mn       0.8432 0.9698 0.2045  +3.16
Co       0.8361 0.2144 0.5324  +3.11
Co       0.8430 0.0963 0.9797  -3.31
Co       0.3423 0.5962 0.9799  +3.31

Starting structure, polymorph S55 (state S59), as r²SCAN+rVV10 relaxed it
atoms  volume (Å³ an atom)
34     11.709

Our DFT code, linear response in r²SCAN+U, polymorph S55, in a first state, with U in = Co 4.0 eV, Mn 4.0 eV, cell repeated 2×1×1
Crystal: 68 atoms, lattice volume = 796.208 Å³
Mn (atom 26 and its equivalents): n₀ = 4.6924, χ₀ = -0.2772 eV⁻¹, χ = -0.1084 eV⁻¹, U = 5.617 eV
Mn (atom 27 and its equivalents): n₀ = 4.7915, χ₀ = -0.1695 eV⁻¹, χ = -0.0872 eV⁻¹, U = 5.513 eV
Mn (atom 28 and its equivalents): n₀ = 4.7208, χ₀ = -0.2785 eV⁻¹, χ = -0.1089 eV⁻¹, U = 5.595 eV
Mn (atom 29 and its equivalents): n₀ = 4.8402, χ₀ = -0.1622 eV⁻¹, χ = -0.0867 eV⁻¹, U = 5.334 eV
Mn (atom 30 and its equivalents): n₀ = 4.6935, χ₀ = -0.3009 eV⁻¹, χ = -0.1088 eV⁻¹, U = 5.832 eV
Co (atom 31 and its equivalents): n₀ = 6.7388, χ₀ = -0.6548 eV⁻¹, χ = -0.1156 eV⁻¹, U = 6.216 eV
Co (atom 32 and its equivalents): n₀ = 6.6190, χ₀ = -0.1720 eV⁻¹, χ = -0.0944 eV⁻¹, U = 4.777 eV
Co (atom 33 and its equivalents): n₀ = 6.9873, χ₀ = -0.6881 eV⁻¹, χ = -0.1004 eV⁻¹, U = 7.744 eV

Our DFT code, linear response in r²SCAN+U, polymorph S55, in the lowest state of an earlier search, with U in = Co 6.25 eV, Mn 5.58 eV, cell repeated 2×1×1
Crystal: 68 atoms, lattice volume = 796.208 Å³
Mn (atom 26 and its equivalents): n₀ = 4.6638, χ₀ = -0.2615 eV⁻¹, χ = -0.1048 eV⁻¹, U = 5.719 eV
Mn (atom 27 and its equivalents): n₀ = 4.7650, χ₀ = -0.1638 eV⁻¹, χ = -0.0840 eV⁻¹, U = 5.684 eV
Mn (atom 28 and its equivalents): n₀ = 4.6893, χ₀ = -0.2633 eV⁻¹, χ = -0.1056 eV⁻¹, U = 5.676 eV
Mn (atom 29 and its equivalents): n₀ = 4.8077, χ₀ = -0.1513 eV⁻¹, χ = -0.0832 eV⁻¹, U = 5.367 eV
Mn (atom 30 and its equivalents): n₀ = 4.6647, χ₀ = -0.3141 eV⁻¹, χ = -0.1055 eV⁻¹, U = 6.161 eV
Co (atom 31 and its equivalents): n₀ = 6.5682, χ₀ = -0.1633 eV⁻¹, χ = -0.0913 eV⁻¹, U = 4.814 eV
Co (atom 32 and its equivalents): n₀ = 6.5515, χ₀ = -0.1421 eV⁻¹, χ = -0.0864 eV⁻¹, U = 4.530 eV
Co (atom 33 and its equivalents): n₀ = 7.0937, χ₀ = -0.2882 eV⁻¹, χ = -0.0687 eV⁻¹, U = 11.111 eV

Our DFT code, linear response in r²SCAN+U, polymorph S55, in the lowest state of the search below, with U in = Co 6.82 eV, Mn 5.72 eV, cell repeated 2×1×1
Crystal: 68 atoms, lattice volume = 796.208 Å³
Mn (atom 26 and its equivalents): n₀ = 4.6608, χ₀ = -0.2596 eV⁻¹, χ = -0.1045 eV⁻¹, U = 5.717 eV
Mn (atom 27 and its equivalents): n₀ = 4.7618, χ₀ = -0.1584 eV⁻¹, χ = -0.0834 eV⁻¹, U = 5.598 eV
Mn (atom 28 and its equivalents): n₀ = 4.6869, χ₀ = -0.2620 eV⁻¹, χ = -0.1052 eV⁻¹, U = 5.684 eV
Mn (atom 29 and its equivalents): n₀ = 4.8047, χ₀ = -0.1509 eV⁻¹, χ = -0.0830 eV⁻¹, U = 5.375 eV
Mn (atom 30 and its equivalents): n₀ = 4.6595, χ₀ = -0.2855 eV⁻¹, χ = -0.1050 eV⁻¹, U = 5.960 eV
Co (atom 31 and its equivalents): n₀ = 6.5511, χ₀ = -0.1532 eV⁻¹, χ = -0.0888 eV⁻¹, U = 4.710 eV
Co (atom 32 and its equivalents): n₀ = 6.5359, χ₀ = -0.1363 eV⁻¹, χ = -0.0846 eV⁻¹, U = 4.481 eV
Co (atom 33 and its equivalents): n₀ = 7.1009, χ₀ = -0.1204 eV⁻¹, χ = -0.0497 eV⁻¹, U = 11.497 eV

U by element, polymorph S55. The U used comes from the state before the last search, as the mean over that element's sites, and the last column is how far it moves when recalculated in that search's lowest state
element  U used (eV)  from             change (eV)
Co       6.82         linear response  0.08
Mn       5.72         linear response  -0.05

Occupation-matrix control in r²SCAN+U, polymorph S55, Mn with 3 electrons on three of the cell's five Mn ions, over which the whole cell's energy is shared, while the others start as they last ended: 12 of 12 starts converged, and the lowest 10 end within 1 meV an ion of each other
above lowest (eV an ion)  gap (eV)  moments (μB)
0.0000                    0.21      F |m| 0.01 to 0.16 Mn |m| 2.60 to 3.36 Co |m| 2.58 to 3.24

Occupation-matrix control in r²SCAN+U, polymorph S55, Mn with 4 electrons on two of the cell's five Mn ions, over which the whole cell's energy is shared, while the others start as they last ended: 9 of 9 starts converged (the shell has 5 high-spin fillings), and the lowest 9 are listed
start                     above lowest (eV an ion)  gap (eV)  moments (μB)
↑ xz yz x2-y2 xy, ↓ none  0.0000                    0.21      F |m| 0.01 to 0.16 Mn |m| 2.60 to 3.36 Co |m| 2.58 to 3.24
↑ z2 xz yz xy, ↓ none     0.0000                    0.21      F |m| 0.01 to 0.16 Mn |m| 2.60 to 3.36 Co |m| 2.58 to 3.24
↑ z2 yz x2-y2 xy, ↓ none  0.0000                    0.21      F |m| 0.01 to 0.17 Mn |m| 2.60 to 3.36 Co |m| 2.58 to 3.24
↑ z2 xz x2-y2 xy, ↓ none  0.0000                    0.21      F |m| 0.01 to 0.16 Mn |m| 2.60 to 3.36 Co |m| 2.58 to 3.24
↑ z2 xz yz x2-y2, ↓ none  0.0001                    0.21      F |m| 0.01 to 0.17 Mn |m| 2.60 to 3.36 Co |m| 2.58 to 3.24
↑ xz yz xy, ↓ yz          1.2929                    0.26      F |m| 0.00 to 0.17 Mn |m| 1.55 to 2.65 Co |m| 2.58 to 3.24
↑ xz yz xy, ↓ xz          1.2930                    0.29      F |m| 0.00 to 0.17 Mn |m| 1.56 to 2.65 Co |m| 2.58 to 3.24
↑ yz xy, ↓ yz xy          1.8077                    0.22      F |m| 0.01 to 0.17 Mn |m| 0.00 to 2.65 Co |m| 2.58 to 3.24
↑ xz yz, ↓ xz yz          1.8078                    0.22      F |m| 0.01 to 0.17 Mn |m| 0.00 to 2.65 Co |m| 2.58 to 3.24

Occupation-matrix control in r²SCAN+U, polymorph S55, Co with 7 electrons: 12 of 12 starts converged (the shell has 10 high-spin fillings), and the lowest 10 are listed
start                            above lowest (eV an ion)  gap (eV)  moments (μB)
↑ z2 xz yz x2-y2 xy, ↓ xz x2-y2  0.0000                    0.21      F |m| 0.01 to 0.16 Mn |m| 2.60 to 3.36 Co |m| 2.58 to 3.24
↑ z2 xz yz x2-y2 xy, ↓ z2 yz     0.0000                    0.21      F |m| 0.01 to 0.17 Mn |m| 2.60 to 3.36 Co |m| 2.58 to 3.24
↑ z2 xz yz x2-y2 xy, ↓ z2 xz     0.0000                    0.21      F |m| 0.01 to 0.16 Mn |m| 2.60 to 3.36 Co |m| 2.58 to 3.24
↑ z2 xz yz x2-y2 xy, ↓ z2 x2-y2  0.0000                    0.21      F |m| 0.01 to 0.17 Mn |m| 2.60 to 3.36 Co |m| 2.58 to 3.24
↑ z2 xz yz x2-y2 xy, ↓ yz x2-y2  0.0117                    0.13      F |m| 0.01 to 0.17 Mn |m| 2.60 to 3.36 Co |m| 2.58 to 3.24
↑ z2 xz yz x2-y2 xy, ↓ x2-y2 xy  0.0117                    0.13      F |m| 0.01 to 0.17 Mn |m| 2.60 to 3.36 Co |m| 2.58 to 3.24
↑ z2 xz yz x2-y2 xy, ↓ z2 xy     0.2221                    0.02      F |m| 0.00 to 0.16 Mn |m| 2.58 to 3.36 Co |m| 2.79 to 3.22
↑ z2 xz yz x2-y2 xy, ↓ xz yz     0.4869                    0.23      F |m| 0.00 to 0.13 Mn |m| 2.59 to 3.34 Co |m| 2.13 to 2.44
↑ z2 xz yz x2-y2 xy, ↓ xz xy     0.4931                    0.24      F |m| 0.01 to 0.18 Mn |m| 2.59 to 3.34 Co |m| 2.15 to 2.44
↑ z2 xz yz x2-y2 xy, ↓ yz xy     0.5288                    0.18      F |m| 0.01 to 0.13 Mn |m| 2.59 to 3.34 Co |m| 2.21 to 2.43

U-ramping in r²SCAN+U, polymorph S55
share of U  E (eV)        gap (eV)
0           -55978.31552  0.003
0.1         -55976.06495  0.034
0.2         -55973.87151  0.093
0.4         -55969.63438  0.275
0.6         -55965.58017  0.288
0.8         -55961.71262  0.133
1           -55958.07141  0.162

The routes to the ground state at that U, polymorph S55. Each is named for its start, which the run is free to leave. The fillings tried have the nominal charge's count of electrons, or one within an electron of it. Where none of them beat the state that the search began with, an element's lowest filling is that state's
route                          E (eV)        gap (eV)  moments (μB)
lowest of all                  -55958.25518  0.271     F |m| 0.01 to 0.11 Mn +2.65,+3.36,+2.60,+3.19,+2.67 Co -3.20,+3.22,+2.55
each element's lowest filling  -55958.10385  0.211     F |m| 0.01 to 0.17 Mn +2.65,+3.36,+2.60,+3.19,+2.67 Co +3.24,+3.24,+2.58
Our code's search              -55958.25518  0.271     F |m| 0.01 to 0.11 Mn +2.65,+3.36,+2.60,+3.19,+2.67 Co -3.20,+3.22,+2.55
U-ramping                      -55958.07141  0.162     F |m| 0.01 to 0.17 Mn +2.65,+3.36,+2.60,+3.19,+2.68 Co +3.24,+3.24,+2.58

Unlike fillings after relaxation of the cell and atoms in r²SCAN+U+D4, polymorph S55. The spin orders are calculated on filling 1
state      atoms  volume (Å³ an atom)  space group  E (eV)        gap (eV)  moments (μB)
filling 1  34     12.198               P1           -55960.45662  1.233     F |m| 0.01 to 0.17 Mn +2.67,+3.35,+2.65,+3.27,+2.68 Co +3.20,+3.26,+2.68
filling 2  34     12.2                 P1           -55960.43414  1.187     F |m| 0.01 to 0.18 Mn +2.67,+3.35,+2.65,+3.27,+2.68 Co +3.20,+3.26,+2.68
filling 3  34     11.858               P1           -55958.07076  0.963     Mn +2.68,+3.34,+2.65,+3.27,+2.68 Co +0.04,+0.04,+0.87

The same in HSE06+D4, polymorph S55
state      E (eV)        gap (eV)  moments (μB)
filling 1  -55884.9338   0.969     F |m| 0.01 to 0.22 Mn +2.50,+3.27,+2.47,+3.17,+2.50 Co +3.15,+3.21,+2.67
filling 2  -55884.91343  0.932     F |m| 0.01 to 0.22 Mn +2.50,+3.27,+2.47,+3.16,+2.50 Co +3.15,+3.22,+2.66
filling 3  -55882.64544  1.129     Mn +2.50,+3.26,+2.47,+3.16,+2.50 Co +0.03,+0.01,+0.86

The primitive cell to which the supercells and wavevectors below refer, and its spins, polymorph S55
a =   5.0212  -0.0038  -0.0112  (Å; length 5.021)
b =  -0.0056   5.2386  -0.0302  (Å; length 5.239)
c =  -2.2896  -1.0352  15.7776  (Å; length 15.976)
element  fractional position   moment (μB)
Mn       0.6627 0.4637 0.2358  +2.67
Mn       0.9414 0.0064 0.7799  +3.35
Mn       0.2850 0.9275 0.4611  +2.65
Mn       0.8340 0.1113 0.5499  +3.27
Mn       0.4364 0.5069 0.7782  +2.68
Co       0.0567 0.9892 0.0099  +3.20
Co       0.5465 0.4904 0.0079  +3.26
Co       0.1569 0.9625 0.2380  +2.68

Collinear spin orders in r²SCAN+U, polymorph S55: the lowest 14 of 34, each against parallel spins in its own supercell (rows of the matrix on the primitive cell)
supercell    spins             above parallel (meV a primitive cell)  gap (eV)
100/010/001  uuuuuduu          -128.387                               0.98
100/010/001  uddddduu          -124.624                               0.99
100/010/001  uddddudu          -94.424                                0.97
100/020/001  ududduddddduuudd  -56.193                                1.20
100/010/001  udududuu          -49.839                                1.73
101/010/002  dudduduuuduudduu  -45.402                                1.37
100/010/001  uddududu          -35.564                                0.93
100/010/001  uduuddud          -32.576                                0.92
100/010/001  uddduudd          -27.842                                1.70
100/020/001  dduddduuuudududd  -18.817                                1.21
100/010/001  ududuudu          -13.925                                1.68
100/010/001  udddudud          -13.616                                1.70
101/010/002  uuddduudduuuuddu  -11.769                                1.18
100/020/001  duduudddududduuu  -5.533                                 1.39

The order that is called the lowest from here on, polymorph S55
uuuuuduu in 100/010/001


Our DFT code, HSE06, polymorph S55, the lowest order, run in supercell 100/010/001
Crystal: 34 atoms, lattice volume = 414.722 Å³
Magnetization: 20.0000 μB (164.0000 up, 144.0000 down)
Absolute magnetization: 28.5707 μB (∫|ρ↑−ρ↓|, with the PAW one-centre terms)
E sigma→0 (E₀):  -55881.567611 eV

Our DFT code, HSE06, polymorph S55, a rival (uddddduu in 100/010/001), run in supercell 100/010/001
Crystal: 34 atoms, lattice volume = 414.722 Å³
Magnetization: -8.0000 μB (150.0000 up, 158.0000 down)
Absolute magnetization: 28.5449 μB (∫|ρ↑−ρ↓|, with the PAW one-centre terms)
E sigma→0 (E₀):  -55881.570564 eV

That rival above the lowest order, polymorph S55. It is the closest among the orders that fit one supercell with the lowest, kept their moments before the hybrid and differ from it in the fitted pairs' alignments. The hybrid's difference is rounded to a hundredth of a meV
functional  meV a primitive cell
r²SCAN+U    3.763
HSE06       -2.950



The lowest order after its own relaxation in r²SCAN+U+D4, polymorph S55
state         atoms  volume (Å³ an atom)  space group  E (eV)        gap (eV)  moments (μB)
lowest order  34     12.204               P1           -55960.59106  1.205     F |m| 0.01 to 0.15 Mn +2.67,+3.34,+2.65,+3.27,+2.68 Co -3.17,+3.23,+2.67



Our DFT code, the lowest of the runs with spin–orbit coupling, polymorph S55. Fully relativistic potentials give this energy a zero of its own.
  R²SCAN+U gives a shell that isn't half full too little orbital moment, in an f shell by several times, so its orbital and total
  moments here are unreliable
Magnetization: |M| = 19.9909 μB,  M = (+0.0014, +19.9909, +0.0004) μB
E sigma→0 (E₀):  -55947.982614 eV
--- Hubbard shell moments (per corrected site; Tr N in electrons; μ in μ_B) ---
  shell 0 (Mn): Tr N=4.6511  μ_S=(-0.0000, +3.1232, +0.0002)  μ_L=(-0.0001, -0.0166, +0.0001)  μ=(-0.0001, +3.1066, +0.0002)
  shell 1 (Mn): Tr N=4.7422  μ_S=(+0.0001, +3.9301, +0.0001)  μ_L=(+0.0013, -0.0223, -0.0013)  μ=(+0.0013, +3.9078, -0.0012)
  shell 2 (Mn): Tr N=4.6797  μ_S=(+0.0001, +3.1072, +0.0000)  μ_L=(+0.0014, -0.0188, -0.0010)  μ=(+0.0015, +3.0884, -0.0010)
  shell 3 (Mn): Tr N=4.7982  μ_S=(+0.0001, +3.9435, -0.0002)  μ_L=(-0.0033, -0.0046, +0.0052)  μ=(-0.0032, +3.9389, +0.0050)
  shell 4 (Mn): Tr N=4.6498  μ_S=(-0.0004, +3.1345, +0.0000)  μ_L=(+0.0001, -0.0159, +0.0004)  μ=(-0.0003, +3.1186, +0.0004)
  (the other shells' lines are left out)

Our DFT code, high-frequency dielectric tensor by linear response in HSE06, polymorph S55, and the hybrid's share of exact exchange
  2.823   -0.016    0.001
 -0.016    2.794    0.004
  0.001    0.004    2.846
3 / trace = 3 / 8.463 = 0.354
Our DFT code warned that the k-mesh looks too coarse for this response.


The lowest order's own cell after that relaxation, and its moments over 0.3 μB, polymorph S55
a =   4.9862  -0.0084  -0.0073  (Å; length 4.986)
b =  -0.0104   5.2028   0.0011  (Å; length 5.203)
c =  -2.2607  -0.9326  15.6186  (Å; length 15.809)
element  fractional position   moment (μB)
Mn       0.6622 0.4723 0.2372  +2.48
Mn       0.9433 0.9998 0.7790  +3.25
Mn       0.2866 0.9295 0.4619  +2.46
Mn       0.8351 0.1085 0.5492  +3.17
Mn       0.4380 0.5002 0.7768  +2.47
Co       0.0551 0.9876 0.0097  -3.23
Co       0.5454 0.4888 0.0076  +3.30
Co       0.1566 0.9716 0.2389  +2.68

Starting structure, polymorph S61, as r²SCAN+rVV10 relaxed it
atoms  volume (Å³ an atom)
34     11.879

Our DFT code, linear response in r²SCAN+U, polymorph S61, in a first state, with U in = Co 4.0 eV, Mn 4.0 eV, cell repeated 2×1×1
Crystal: 68 atoms, lattice volume = 807.762 Å³
Mn (atom 26 and its equivalents): n₀ = 4.6825, χ₀ = -0.2845 eV⁻¹, χ = -0.1079 eV⁻¹, U = 5.738 eV
Mn (atom 27 and its equivalents): n₀ = 4.7143, χ₀ = -0.2821 eV⁻¹, χ = -0.1091 eV⁻¹, U = 5.620 eV
Mn (atom 28 and its equivalents): n₀ = 4.7229, χ₀ = -0.2835 eV⁻¹, χ = -0.1088 eV⁻¹, U = 5.662 eV
Mn (atom 29 and its equivalents): n₀ = 4.7793, χ₀ = -0.1573 eV⁻¹, χ = -0.0865 eV⁻¹, U = 5.186 eV
Mn (atom 30 and its equivalents): n₀ = 4.6838, χ₀ = -0.2890 eV⁻¹, χ = -0.1077 eV⁻¹, U = 5.798 eV
Co (atom 31 and its equivalents): n₀ = 7.1055, χ₀ = -0.0747 eV⁻¹, χ = -0.0486 eV⁻¹, U = 6.778 eV
Co (atom 32 and its equivalents): n₀ = 6.6325, χ₀ = -0.2224 eV⁻¹, χ = -0.1022 eV⁻¹, U = 5.115 eV
Co (atom 33 and its equivalents): n₀ = 7.1057, χ₀ = -0.0682 eV⁻¹, χ = -0.0462 eV⁻¹, U = 6.643 eV

Our DFT code, linear response in r²SCAN+U, polymorph S61, in the lowest state of an earlier search, with U in = Co 6.18 eV, Mn 5.6 eV, cell repeated 2×1×1
Crystal: 68 atoms, lattice volume = 807.762 Å³
Mn (atom 26 and its equivalents): n₀ = 4.6476, χ₀ = -0.2634 eV⁻¹, χ = -0.1045 eV⁻¹, U = 5.762 eV
Mn (atom 27 and its equivalents): n₀ = 4.6783, χ₀ = -0.2649 eV⁻¹, χ = -0.1056 eV⁻¹, U = 5.695 eV
Mn (atom 28 and its equivalents): n₀ = 4.6881, χ₀ = -0.2657 eV⁻¹, χ = -0.1052 eV⁻¹, U = 5.739 eV
Mn (atom 29 and its equivalents): n₀ = 4.7455, χ₀ = -0.1394 eV⁻¹, χ = -0.0816 eV⁻¹, U = 5.068 eV
Mn (atom 30 and its equivalents): n₀ = 4.6487, χ₀ = -0.2684 eV⁻¹, χ = -0.1044 eV⁻¹, U = 5.838 eV
Co (atom 31 and its equivalents): n₀ = 7.1018, χ₀ = -0.0419 eV⁻¹, χ = -0.0333 eV⁻¹, U = 6.010 eV
Co (atom 32 and its equivalents): n₀ = 6.5556, χ₀ = -0.1548 eV⁻¹, χ = -0.0892 eV⁻¹, U = 4.738 eV
Co (atom 33 and its equivalents): n₀ = 7.1011, χ₀ = -0.0395 eV⁻¹, χ = -0.0319 eV⁻¹, U = 5.850 eV

Our DFT code, linear response in r²SCAN+U, polymorph S61, in the lowest state of the search below, with U in = Co 5.53 eV, Mn 5.62 eV, cell repeated 2×1×1
Crystal: 68 atoms, lattice volume = 807.762 Å³
Mn (atom 26 and its equivalents): n₀ = 4.6485, χ₀ = -0.2658 eV⁻¹, χ = -0.1044 eV⁻¹, U = 5.802 eV
Mn (atom 27 and its equivalents): n₀ = 4.6780, χ₀ = -0.2647 eV⁻¹, χ = -0.1056 eV⁻¹, U = 5.696 eV
Mn (atom 28 and its equivalents): n₀ = 4.6880, χ₀ = -0.2657 eV⁻¹, χ = -0.1052 eV⁻¹, U = 5.741 eV
Mn (atom 29 and its equivalents): n₀ = 4.7457, χ₀ = -0.1395 eV⁻¹, χ = -0.0816 eV⁻¹, U = 5.073 eV
Mn (atom 30 and its equivalents): n₀ = 4.6499, χ₀ = -0.2691 eV⁻¹, χ = -0.1042 eV⁻¹, U = 5.856 eV
Co (atom 31 and its equivalents): n₀ = 7.1032, χ₀ = -0.0482 eV⁻¹, χ = -0.0368 eV⁻¹, U = 6.267 eV
Co (atom 32 and its equivalents): n₀ = 6.5757, χ₀ = -0.1664 eV⁻¹, χ = -0.0920 eV⁻¹, U = 4.827 eV
Co (atom 33 and its equivalents): n₀ = 7.1027, χ₀ = -0.0451 eV⁻¹, χ = -0.0352 eV⁻¹, U = 6.100 eV

U by element, polymorph S61. The U used comes from the state before the last search, as the mean over that element's sites, and the last column is how far it moves when recalculated in that search's lowest state
element  U used (eV)  from             change (eV)
Co       5.53         linear response  0.2
Mn       5.62         linear response  0.01

Occupation-matrix control in r²SCAN+U, polymorph S61, Mn with 3 electrons on four of the cell's five Mn ions, over which the whole cell's energy is shared, while the others start as they last ended: 12 of 12 starts converged, and the lowest 10 end within 1 meV an ion of each other
above lowest (eV an ion)  gap (eV)  moments (μB)
0.0000                    1.69      F |m| 0.01 to 0.15 Mn |m| 2.56 to 3.33 Co |m| 2.60 to 3.21

Occupation-matrix control in r²SCAN+U, polymorph S61, Mn with 4 electrons on one of the cell's five Mn ions, over which the whole cell's energy is shared, while the others start as they last ended: 9 of 9 starts converged (the shell has 5 high-spin fillings), and the lowest 9 are listed
start                     above lowest (eV an ion)  gap (eV)  moments (μB)
↑ z2 xz yz xy, ↓ none     0.0000                    1.70      F |m| 0.01 to 0.15 Mn |m| 2.56 to 3.33 Co |m| 2.60 to 3.21
↑ xz yz x2-y2 xy, ↓ none  0.0000                    1.70      F |m| 0.01 to 0.15 Mn |m| 2.56 to 3.33 Co |m| 2.60 to 3.21
↑ z2 xz x2-y2 xy, ↓ none  0.0000                    1.70      F |m| 0.01 to 0.15 Mn |m| 2.56 to 3.33 Co |m| 2.60 to 3.21
↑ z2 yz x2-y2 xy, ↓ none  0.0000                    1.70      F |m| 0.01 to 0.15 Mn |m| 2.56 to 3.33 Co |m| 2.60 to 3.21
↑ xz yz xy, ↓ xz          1.2910                    1.68      F |m| 0.01 to 0.15 Mn |m| 1.67 to 2.80 Co |m| 2.59 to 3.22
↑ xz xy, ↓ xz xy          1.7038                    1.68      F |m| 0.01 to 0.15 Mn |m| 0.01 to 2.80 Co |m| 2.59 to 3.21
↑ xz yz, ↓ xz yz          1.7078                    1.68      F |m| 0.01 to 0.15 Mn |m| 0.01 to 2.80 Co |m| 2.59 to 3.21
↑ xz yz xy, ↓ xy          1.9811                    0.95      F |m| 0.01 to 0.14 Mn |m| 1.69 to 2.80 Co |m| 2.59 to 3.22
↑ z2 xz yz x2-y2, ↓ none  2.1794                    1.66      F |m| 0.01 to 0.15 Mn |m| 1.71 to 2.84 Co |m| 2.60 to 3.21

Occupation-matrix control in r²SCAN+U, polymorph S61, Co with 7 electrons: 12 of 12 starts converged (the shell has 10 high-spin fillings), and the lowest 10 are listed
start                            above lowest (eV an ion)  gap (eV)  moments (μB)
↑ z2 xz yz x2-y2 xy, ↓ x2-y2 xy  0.0000                    1.69      F |m| 0.01 to 0.15 Mn |m| 2.56 to 3.33 Co |m| 2.60 to 3.21
↑ z2 xz yz x2-y2 xy, ↓ z2 yz     0.0000                    1.70      F |m| 0.01 to 0.15 Mn |m| 2.56 to 3.33 Co |m| 2.60 to 3.21
↑ z2 xz yz x2-y2 xy, ↓ xz x2-y2  0.0031                    1.69      F |m| 0.01 to 0.15 Mn |m| 2.56 to 3.33 Co |m| 2.60 to 3.21
↑ z2 xz yz x2-y2 xy, ↓ z2 xz     0.0073                    1.69      F |m| 0.01 to 0.15 Mn |m| 2.56 to 3.33 Co |m| 2.60 to 3.21
↑ z2 xz yz x2-y2 xy, ↓ yz x2-y2  0.0096                    1.66      F |m| 0.01 to 0.15 Mn |m| 2.56 to 3.33 Co |m| 2.60 to 3.21
↑ z2 xz yz x2-y2 xy, ↓ z2 x2-y2  0.0125                    1.66      F |m| 0.01 to 0.15 Mn |m| 2.56 to 3.33 Co |m| 2.60 to 3.21
↑ z2 xz yz x2-y2 xy, ↓ xz xy     0.3544                    0.60      Mn |m| 2.57 to 3.32 Co |m| 2.18 to 2.56
↑ z2 xz yz x2-y2 xy, ↓ yz xy     0.3595                    0.51      Mn |m| 2.57 to 3.32 Co |m| 2.19 to 2.56
↑ z2 xz yz x2-y2 xy, ↓ xz yz     0.3858                    0.83      F |m| 0.00 to 0.13 Mn |m| 2.56 to 3.33 Co |m| 2.17 to 2.55
↑ z2 xz yz x2-y2 xy, ↓ z2 xy     0.4651                    0.41      F |m| 0.00 to 0.14 Mn |m| 2.56 to 3.33 Co |m| 2.65 to 3.08

U-ramping in r²SCAN+U, polymorph S61
share of U  E (eV)        gap (eV)
0           -55978.61379  0.27
0.1         -55976.46003  0.299
0.2         -55974.35059  0.338
0.4         -55970.29239  0.473
0.6         -55966.41354  0.84
0.8         -55962.7149   1.424
1           -55959.16361  1.696

The routes to the ground state at that U, polymorph S61. Each is named for its start, which the run is free to leave. The fillings tried have the nominal charge's count of electrons, or one within an electron of it. Where none of them beat the state that the search began with, an element's lowest filling is that state's
route                          E (eV)        gap (eV)  moments (μB)
lowest of all                  -55959.16377  1.694     F |m| 0.01 to 0.15 Mn +2.80,+2.56,+2.59,+3.33,+2.83 Co +2.60,+3.21,+2.60
each element's lowest filling  -55959.16376  1.696     F |m| 0.01 to 0.15 Mn +2.80,+2.56,+2.59,+3.33,+2.83 Co +2.60,+3.21,+2.60
Our code's search              -55959.15448  1.69      F |m| 0.01 to 0.15 Mn +2.80,+2.56,+2.59,+3.33,+2.83 Co +2.60,+3.21,+2.60
U-ramping                      -55959.16361  1.696     F |m| 0.01 to 0.15 Mn +2.80,+2.56,+2.58,+3.33,+2.83 Co +2.60,+3.21,+2.60

Unlike fillings after relaxation of the cell and atoms in r²SCAN+U+D4, polymorph S61. The spin orders are calculated on filling 1
state      atoms  volume (Å³ an atom)  space group  E (eV)        gap (eV)  moments (μB)
filling 1  34     12.269               P1           -55961.36145  1.783     F |m| 0.01 to 0.16 Mn +2.78,+2.62,+2.65,+3.42,+2.78 Co +2.66,+3.17,+2.66
filling 2  34     12.272               P1           -55961.3564   1.767     F |m| 0.01 to 0.16 Mn +2.79,+2.63,+2.65,+3.42,+2.78 Co +2.66,+3.17,+2.66
filling 3  34     11.951               P1           -55958.53498  1.568     Mn +2.79,+2.62,+2.64,+3.43,+2.81 Co +0.86,+0.05,+0.86

The same in HSE06+D4, polymorph S61
state      E (eV)        gap (eV)  moments (μB)
filling 1  -55885.00409  2.079     F |m| 0.00 to 0.18 Mn +2.60,+2.44,+2.46,+3.33,+2.59 Co +2.66,+3.16,+2.66
filling 3  -55881.94004  1.744     Mn +2.60,+2.44,+2.45,+3.34,+2.61 Co +0.86,+0.03,+0.86

The primitive cell to which the supercells and wavevectors below refer, and its spins, polymorph S61
a =   5.0514  -0.0029   0.1527  (Å; length 5.054)
b =  -0.0076   5.3478  -0.0055  (Å; length 5.348)
c =   0.1060  -0.4377  15.4450  (Å; length 15.452)
element  fractional position   moment (μB)
Mn       0.5443 0.6616 0.2152  +2.78
Mn       0.8671 0.6856 0.5396  +2.62
Mn       0.3785 0.9933 0.4137  +2.65
Mn       0.5373 0.5887 0.9769  +3.42
Mn       0.5424 0.5225 0.7386  +2.78
Co       0.0391 0.0173 0.7327  +2.66
Co       0.0373 0.0891 0.9760  +3.17
Co       0.0432 0.1587 0.2167  +2.66

Collinear spin orders in r²SCAN+U, polymorph S61: the lowest 14 of 37, each against parallel spins in its own supercell (rows of the matrix on the primitive cell)
supercell    spins             above parallel (meV a primitive cell)  gap (eV)
100/010/001  uuuuuudu          -26.762                                1.77
100/011/002  uuuuuuuuuuuuuudu  -13.392                                1.78
100/010/001  uuuddddu          8.989                                  1.98
100/010/001  uuduuudu          13.573                                 1.93
100/010/001  uuuduudu          16.280                                 1.82
100/011/002  uuduuuuuuduuuuuu  18.681                                 1.92
100/010/001  udduuuuu          29.495                                 2.04
100/010/001  ududuudu          31.291                                 2.12
100/020/001  ddudddduuudddddu  31.422                                 1.93
100/020/001  ududuuduuudduudu  33.807                                 1.95
100/011/002  uuudddudddduudud  45.425                                 2.06
100/011/002  ddududuududddudd  49.893                                 2.10
110/020/001  ddudddduuuduuddu  59.381                                 1.96
101/010/002  dudddduuududuudd  65.693                                 2.17

The order that is called the lowest from here on, polymorph S61
uuuuuudu in 100/010/001


Our DFT code, HSE06, polymorph S61, the lowest order, run in supercell 100/011/002
Crystal: 68 atoms, lattice volume = 834.267 Å³
Magnetization: 36.0000 μB (326.0000 up, 290.0000 down)
Absolute magnetization: 54.0938 μB (∫|ρ↑−ρ↓|, with the PAW one-centre terms)
E sigma→0 (E₀):  -111763.070855 eV

Our DFT code, HSE06, polymorph S61, a rival (uuuuuuuuuuuuuudu in 100/011/002), run in supercell 100/011/002
Crystal: 68 atoms, lattice volume = 834.267 Å³
Magnetization: 44.0000 μB (330.0000 up, 286.0000 down)
Absolute magnetization: 54.3435 μB (∫|ρ↑−ρ↓|, with the PAW one-centre terms)
E sigma→0 (E₀):  -111763.015481 eV

That rival above the lowest order, polymorph S61. It is the closest among the orders that fit one supercell with the lowest, kept their moments before the hybrid and differ from it in the fitted pairs' alignments. The hybrid's difference is rounded to a hundredth of a meV
functional  meV a primitive cell
r²SCAN+U    13.370
HSE06       27.690

Classical Monte Carlo on the fitted couplings, without anisotropy, polymorph S61. Those that aren't determined keep the damped fit's own values. The order parameter m is the root of the spins' share in their strongest wavevector, and the other columns are the largest cell's. χ is from the net moment's mean square with nothing subtracted, so in a cell with a net moment it grows with the cell
T (K)  m, 576 spins  m, 1024 spins  m, 3840 spins  C (k_B a spin)  χ (μB/T a spin)  net moment / saturation  wavevector
20     0.834         0.795          0.775          1.20            120              0.589                    0 0 0
25.1   0.774         0.770          0.753          1.00            88.3             0.565                    0 0 0
33.3   0.744         0.724          0.697          1.44            54.9             0.513                    0 0 0
44.2   0.638         0.619          0.612          1.38            29.7             0.434                    0 0 0
54.7   0.540         0.519          0.503          1.24            15.9             0.353                    0 0 0
72.6   0.282         0.228          0.139          0.90            0.511            0.067                    0 0.1 0
89.8   0.229         0.184          0.104          0.52            0.104            0.033                    0 0.1 0
119    0.213         0.166          0.092          0.40            0.04             0.024                    0 0.1 0
150    0.208         0.161          0.088          0.20            0.0234           0.021                    0.083 0 0.5

Peaks in that Monte Carlo, polymorph S61
spins  peak of m's variance (K)  maximum of smoothed C (K)  its height (k_B a spin)
576    65.75                     63                         1.49
1024   65.17                     63                         1.53
3840   66.14                     63                         1.46
peak of m's variance for 8 sets of couplings drawn from the fit's errors, each cooled through half as many temperatures, 576 spins (K): 66.48, 74.8, 76.82, 59.38, 64.28, 53.13, 61.42, 55.18
their standard deviation (K): 8.55
m at the lowest temperature (2 K), from the smallest cell to the largest: 0.881, 0.875, 0.871
the largest cell's strongest wavevector at the 45 temperatures below the peak: 0 0 0 at 45
its highest m there: 0.871

The lowest order after its own relaxation in r²SCAN+U+D4, polymorph S61
state         atoms  volume (Å³ an atom)  space group  E (eV)        gap (eV)  moments (μB)
lowest order  34     12.223               P1           -55961.39365  1.767     F |m| 0.01 to 0.14 Mn +2.78,+2.62,+2.65,+3.37,+2.77 Co +2.65,-3.17,+2.65



Our DFT code, the lowest of the runs with spin–orbit coupling, polymorph S61. Fully relativistic potentials give this energy a zero of its own.
  R²SCAN+U gives a shell that isn't half full too little orbital moment, in an f shell by several times, so its orbital and total
  moments here are unreliable
Magnetization: |M| = 17.9924 μB,  M = (+17.9924, +0.0002, +0.0014) μB
E sigma→0 (E₀):  -55948.784374 eV
--- Hubbard shell moments (per corrected site; Tr N in electrons; μ in μ_B) ---
  shell 0 (Mn): Tr N=4.6416  μ_S=(+3.1600, -0.0000, -0.0003)  μ_L=(-0.0180, +0.0002, -0.0010)  μ=(+3.1420, +0.0001, -0.0013)
  shell 1 (Mn): Tr N=4.6727  μ_S=(+3.0811, +0.0000, -0.0000)  μ_L=(-0.0177, +0.0023, -0.0018)  μ=(+3.0634, +0.0023, -0.0018)
  shell 2 (Mn): Tr N=4.6814  μ_S=(+3.1131, -0.0000, -0.0000)  μ_L=(-0.0170, -0.0013, +0.0005)  μ=(+3.0960, -0.0013, +0.0005)
  shell 3 (Mn): Tr N=4.7353  μ_S=(+3.8657, +0.0000, +0.0003)  μ_L=(-0.0095, -0.0003, -0.0054)  μ=(+3.8562, -0.0003, -0.0051)
  shell 4 (Mn): Tr N=4.6415  μ_S=(+3.1628, -0.0001, -0.0004)  μ_L=(-0.0184, +0.0004, -0.0012)  μ=(+3.1444, +0.0003, -0.0015)
  (the other shells' lines are left out)

Our DFT code, high-frequency dielectric tensor by linear response in HSE06, polymorph S61, and the hybrid's share of exact exchange
  2.856   -0.005   -0.012
 -0.005    2.870    0.039
 -0.012    0.039    2.925
3 / trace = 3 / 8.652 = 0.347
Our DFT code warned that the k-mesh looks too coarse for this response.

On the structure relaxed in r2SCAN+EpsX+D4, polymorph S61 (34 atoms, P1, 11.927 Å³ an atom). The gaps are between the points of a coarse k-mesh, and so are upper limits
method and order                E (eV)        gap (eV)  net moment (μB)  moments (μB)
r2SCAN+EpsX+D4, lowest order    -55948.18601  4.595     18.0             F |m| 0.01 to 0.12 Mn +2.57,+2.44,+2.45,+3.31,+2.56 Co +2.69,-3.26,+2.68
r2SCAN+EpsX+D4, parallel spins  -55948.13847  4.606     26.0             F |m| 0.01 to 0.16 Mn +2.57,+2.44,+2.45,+3.33,+2.56 Co +2.69,+3.27,+2.69
HSE06+D4, lowest order          -55885.163    2.046     18.0             F |m| 0.01 to 0.14 Mn +2.51,+2.36,+2.36,+3.24,+2.50 Co +2.64,-3.13,+2.64

The lowest order's own cell after that relaxation, and its moments over 0.3 μB, polymorph S61
a =   5.0101  -0.0034   0.1498  (Å; length 5.012)
b =  -0.0078   5.3039  -0.0140  (Å; length 5.304)
c =   0.1017  -0.4589  15.2649  (Å; length 15.272)
element  fractional position   moment (μB)
Mn       0.5391 0.6574 0.2160  +2.57
Mn       0.8707 0.6856 0.5393  +2.44
Mn       0.3815 0.9919 0.4139  +2.45
Mn       0.5357 0.5892 0.9769  +3.31
Mn       0.5446 0.5269 0.7379  +2.56
Co       0.0416 0.0220 0.7323  +2.69
Co       0.0356 0.0900 0.9760  -3.26
Co       0.0378 0.1545 0.2178  +2.68
